# The removal of an element for S634: Li2Cr2AsBr5

Its self-consistent runs, the preliminary ones and those for corrections included. Energies and band edges depend on the cutoff and k-points, and different programs and functionals share no zero
| Program | Functional | Cutoff (eV) | Cell | Å³/atom | k-points | Energy (eV) | Pressure (GPa) | Largest force (eV/Å) |
| --- | --- | --- | --- | --- | --- | --- | --- | --- |
| VASP | r2scan+rvv10 (spin) | 500 | Cr4As2Br10 | 30.860 | 7 | −234.45343 |  | 0.7525 |
| VASP | r2scan+rvv10 (spin) | 600 | Cr4As2Br10 | 25.938 | 23 | −235.22448 | −0.006 | 0.0197 |
| VASP | r2scan+rvv10 (spin) | 600 | Cr4As2Br10 | 25.920 | 31 | −235.22642 | −0.000 | 0.0035 |
| VASP | r2scan+rvv10 (spin) | 500 | Cr4As2Br10 | 29.262 | 7 | −233.52023 |  | 1.4215 |
| VASP | r2scan+rvv10 (spin) | 600 | Cr4As2Br10 | 25.877 | 13 | −235.22762 | 0.025 | 0.0253 |
| VASP | r2scan+rvv10 (spin) | 600 | Cr4As2Br10 | 25.835 | 13 | −235.22322 | 0.015 | 0.0136 |
| VASP | r2scan+rvv10 | 500 | Cr4As2Br10 | 25.920 | 23 | −227.78799 |  | 1.3341 |
| VASP | r2scan+rvv10 (spin) | 500 | Cr4As2Br10 | 25.920 | 23 | −235.15557 |  | 0.0207 |
| VASP | r2scan+rvv10 (spin) | 500 | Cr4As2Br10 | 25.920 | 23 | −234.96355 |  | 0.2623 |
| VASP | r2scan+rvv10 (spin) | 500 | Cr4As2Br10 | 25.920 | 23 | −235.08301 |  | 0.1923 |
| VASP | r2scan+rvv10 (spin) | 500 | Cr4As2Br10 | 25.920 | 23 | −235.09626 |  | 0.3673 |
| VASP | r2scan+rvv10 (spin) | 500 | Cr8As4Br20 | 25.920 | 13 | −470.14561 |  | 0.0706 |
| VASP | r2scan+rvv10 (spin) | 500 | Cr4As2Br10 | 25.920 | 26 | −235.15574 |  | 0.0164 |
| VASP | r2scan+rvv10 (spin) | 500 | Cr8As4Br20 | 25.920 | 14 | −470.12471 |  | 0.2331 |
| VASP | r2scan+rvv10 (spin) | 500 | Cr4As2Br10 | 25.920 | 26 | −235.15602 |  | 0.0170 |
| VASP | r2scan+rvv10 (spin) | 500 | Cr8As4Br20 | 25.920 | 13 | −470.22459 |  | 0.0522 |
| VASP | r2scan+rvv10 (spin) | 500 | Cr4As2Br10 | 25.920 | 26 | −235.15548 |  | 0.0148 |
| VASP | r2scan+rvv10 (spin) | 500 | Cr8As4Br20 | 25.920 | 13 | −470.12941 |  | 0.0718 |
| VASP | r2scan+rvv10 (spin) | 500 | Cr4As2Br10 | 25.920 | 26 | −235.15385 |  | 0.0188 |
| VASP | r2scan+rvv10 (spin) | 500 | Cr8As4Br20 | 25.920 | 14 | −469.94051 |  | 0.2286 |
| VASP | r2scan+rvv10 (spin) | 500 | Cr4As2Br10 | 25.920 | 26 | −235.15357 |  | 0.0161 |
| VASP | r2scan+rvv10 (spin) | 500 | Cr8As4Br20 | 25.920 | 14 | −469.97775 |  | 0.3002 |
| VASP | r2scan+rvv10 (spin) | 500 | Cr8As4Br20 | 25.920 | 14 | −470.16852 |  | 0.2041 |
| VASP | r2scan+rvv10 (spin) | 500 | Cr8As4Br20 | 25.920 | 13 | −469.95412 |  | 0.2248 |
| VASP | r2scan+rvv10 (spin) | 500 | Cr8As4Br20 | 25.920 | 14 | −470.06258 |  | 0.3214 |
| VASP | r2scan+rvv10 (spin) | 600 | Cr4As2Br10 | 25.924 | 71 | −235.22584 | 0.003 | 0.0061 |
| VASP | r2scan+rvv10 (spin) | 600 | Cr4As2Br10 | 26.246 | 31 | −235.28206 | 0.014 | 0.0104 |
| VASP | r2scan+rvv10 (spin) | 600 | Cr4As2Br10 | 26.257 | 28 | −235.28259 | −0.001 | 0.0076 |
| VASP | r2scan+rvv10 (spin) | 500 | Cr4As2Br10 | 29.262 | 19 | −233.50896 |  | 1.3901 |
| VASP | r2scan+rvv10 (spin) | 500 | Cr4As2Br10 | 29.262 | 19 | −233.17672 |  | 2.0030 |
| VASP | r2scan+rvv10 (spin) | 500 | Cr4As2Br10 | 29.262 | 19 | −233.16039 |  | 1.8931 |
| VASP | r2scan+rvv10 (spin) | 500 | Cr4As2Br10 | 29.262 | 19 | −233.29277 |  | 1.9686 |
| VASP | r2scan+rvv10 (spin) | 500 | Cr2As4 | 18.220 | 16 | −91.52855 |  | 0.1963 |
| VASP | r2scan+rvv10 (spin) | 600 | Cr2As4 | 18.107 | 22 | −91.63935 | 0.039 | 0.0030 |
| VASP | r2scan+rvv10 | 500 | Cr2As4 | 18.107 | 52 | −89.02274 |  | 1.3159 |
| VASP | r2scan+rvv10 (spin) | 500 | Cr2As4 | 18.107 | 52 | −91.60648 |  | 0.0433 |
| VASP | r2scan+rvv10 (spin) | 500 | Cr2As4 | 18.107 | 52 | −91.37371 |  | 0.0257 |
| VASP | r2scan+rvv10 (spin) | 500 | Cr4As8 | 18.107 | 39 | −183.63774 |  | 0.2136 |
| VASP | r2scan+rvv10 (spin) | 500 | Cr2As4 | 18.107 | 54 | −91.60196 |  | 0.0247 |
| VASP | r2scan+rvv10 (spin) | 500 | Cr4As8 | 18.107 | 40 | −183.08597 |  | 0.2201 |
| VASP | r2scan+rvv10 (spin) | 500 | Cr4As8 | 18.107 | 30 | −183.63078 |  | 0.2247 |
| VASP | r2scan+rvv10 (spin) | 500 | Cr2As4 | 18.107 | 54 | −91.60438 |  | 0.0528 |
| VASP | r2scan+rvv10 (spin) | 500 | Cr4As8 | 18.107 | 27 | −183.67702 |  | 0.2107 |
| VASP | r2scan+rvv10 (spin) | 500 | Cr2As4 | 18.107 | 54 | −91.60606 |  | 0.0795 |
| VASP | r2scan+rvv10 (spin) | 500 | Cr4As8 | 18.107 | 39 | −183.66377 |  | 0.2329 |
| VASP | r2scan+rvv10 (spin) | 500 | Cr2As4 | 18.107 | 54 | −91.60619 |  | 0.0780 |
| VASP | r2scan+rvv10 (spin) | 600 | Cr4As8 | 17.456 | 10 | −183.90784 | 0.043 | 0.0065 |
| VASP | r2scan+rvv10 (spin) | 600 | Cr4As8 | 17.497 | 12 | −183.92951 | −0.030 | 0.0132 |
| VASP | r2scan+rvv10 (spin) | 600 | Cr4As8 | 17.456 | 74 | −183.92576 | 0.244 | 0.0254 |
| VASP | r2scan+rvv10 (spin) | 600 | Cr4As8 | 17.497 | 51 | −183.93603 | 0.102 | 0.0259 |
| VASP | r2scan+rvv10 (spin) | 500 | Cr2As4 | 18.220 | 52 | −91.56473 |  | 0.2118 |
| VASP | r2scan+rvv10 (spin) | 500 | Cr2As4 | 18.220 | 52 | −91.30899 |  | 0.1459 |
| VASP | r2scan+rvv10 (spin) | 500 | Cr4As8 | 18.220 | 39 | −183.38248 |  | 0.1250 |
| VASP | r2scan+rvv10 (spin) | 500 | Cr2As4 | 18.220 | 54 | −91.55860 |  | 0.2127 |
| VASP | r2scan+rvv10 (spin) | 500 | Cr2As4 | 17.497 | 54 | −91.50787 |  | 0.2661 |
| VASP | r2scan+rvv10 (spin) | 500 | Cr2As4 | 17.497 | 54 | −91.34654 |  | 0.2597 |
| VASP | r2scan+rvv10 (spin) | 500 | Cr4As8 | 17.497 | 39 | −183.84672 |  | 0.0421 |
| VASP | r2scan+rvv10 (spin) | 500 | Cr2As4 | 17.497 | 54 | −91.49733 |  | 0.1645 |
| VASP | r2scan+rvv10 (spin) | 500 | Cr4As8 | 17.497 | 27 | −183.86088 |  | 0.0756 |
| VASP | r2scan+rvv10 (spin) | 500 | Cr2As4 | 17.497 | 54 | −91.50721 |  | 0.2649 |
| VASP | r2scan+rvv10 (spin) | 500 | Cr2Br6 | 28.369 | 5 | −119.93638 |  | 0.0331 |
| VASP | r2scan+rvv10 (spin) | 600 | Cr2Br6 | 26.500 | 4 | −120.01671 | −0.011 | 0.0011 |
| VASP | r2scan+rvv10 | 500 | Cr2Br6 | 26.500 | 5 | −114.64645 |  | 0.4877 |
| VASP | r2scan+rvv10 (spin) | 500 | Cr2Br6 | 26.500 | 5 | −119.98252 |  | 0.0051 |
| VASP | r2scan+rvv10 (spin) | 500 | Cr2Br6 | 26.500 | 5 | −119.95064 |  | 0.0162 |
| VASP | r2scan+rvv10 (spin) | 500 | Cr4Br12 | 26.500 | 4 | −239.95927 |  | 0.0068 |
| VASP | r2scan+rvv10 (spin) | 500 | Cr2Br6 | 26.500 | 8 | −119.98246 |  | 0.0043 |
| VASP | r2scan+rvv10 (spin) | 500 | Cr4Br12 | 26.500 | 4 | −239.89884 |  | 0.0159 |
| VASP | r2scan+rvv10 (spin) | 600 | Cr2Br6 | 26.500 | 19 | −120.01570 | 0.071 | 0.0032 |
| VASP | r2scan+rvv10 (spin) | 500 | Cr2As2 | 17.035 | 10 | −63.15296 |  | 0.0000 |
| VASP | r2scan+rvv10 (spin) | 600 | Cr2As2 | 16.825 | 21 | −63.16899 | −0.046 | 0.0000 |
| VASP | r2scan+rvv10 (spin) | 500 | Cr2As2 | 16.825 | 48 | −63.05713 |  | 0.0000 |
| VASP | r2scan+rvv10 (spin) | 500 | Cr2As2 | 16.825 | 48 | −63.13677 |  | 0.0000 |
| VASP | r2scan+rvv10 (spin) | 500 | Cr4As4 | 16.825 | 62 | −126.16282 |  | 0.4592 |
| VASP | r2scan+rvv10 (spin) | 500 | Cr2As2 | 16.825 | 56 | −63.13939 |  | 0.0000 |
| VASP | r2scan+rvv10 (spin) | 500 | Cr4As4 | 16.825 | 72 | −126.08857 |  | 0.0949 |
| VASP | r2scan+rvv10 (spin) | 500 | Cr4As4 | 16.825 | 72 | −126.21625 |  | 0.1331 |
| VASP | r2scan+rvv10 (spin) | 600 | Cr2As2 | 16.505 | 21 | −63.23764 | −0.029 | 0.0000 |
| VASP | r2scan+rvv10 (spin) | 600 | Cr2As2 | 16.508 | 21 | −63.23779 | 0.079 | 0.0000 |
| VASP | r2scan+rvv10 (spin) | 600 | Cr2As2 | 16.508 | 144 | −63.23850 | −0.001 | 0.0000 |
| VASP | r2scan+rvv10 (spin) | 600 | Cr2As2 | 16.825 | 135 | −63.17281 | 0.034 | 0.0000 |
| VASP | r2scan+rvv10 (spin) | 500 | Cr2As2 | 17.035 | 48 | −63.13419 |  | 0.0000 |
| VASP | r2scan+rvv10 (spin) | 500 | Cr2As2 | 17.035 | 48 | −63.01697 |  | 0.0000 |
| VASP | r2scan+rvv10 (spin) | 500 | Cr4As4 | 17.035 | 62 | −126.13546 |  | 0.4251 |
| VASP | r2scan+rvv10 (spin) | 500 | Cr2As2 | 17.035 | 56 | −63.13803 |  | 0.0000 |
| VASP | r2scan+rvv10 (spin) | 600 | Cr4As4 | 16.454 | 17 | −126.33885 | 0.027 | 0.0240 |
| VASP | r2scan+rvv10 (spin) | 600 | Cr4As4 | 16.454 | 77 | −126.33026 | 0.144 | 0.0300 |
| VASP | r2scan+rvv10 (spin) | 500 | Cr2As2 | 16.508 | 48 | −62.97388 |  | 0.0000 |
| VASP | r2scan+rvv10 (spin) | 500 | Cr2As2 | 16.508 | 48 | −63.20445 |  | 0.0000 |
| VASP | r2scan+rvv10 (spin) | 500 | Cr4As4 | 16.508 | 62 | −125.88849 |  | 0.7941 |
| VASP | r2scan+rvv10 (spin) | 500 | Cr2As2 | 16.508 | 56 | −62.97702 |  | 0.0000 |
| VASP | r2scan+rvv10 (spin) | 600 | Cr4As4 | 16.474 | 17 | −126.33800 | −0.006 | 0.0018 |
| VASP | r2scan+rvv10 (spin) | 600 | Cr4As4 | 16.462 | 17 | −126.33887 | 0.097 | 0.0014 |
| VASP | r2scan+rvv10 (spin) | 600 | Cr4As4 | 16.462 | 77 | −126.33048 | 0.087 | 0.0086 |
| VASP | r2scan+rvv10 (spin) | 500 | Cr2Br6 | 31.342 | 5 | −119.78610 |  | 0.0491 |
| VASP | r2scan+rvv10 (spin) | 600 | Cr2Br6 | 26.516 | 4 | −120.01692 | −0.065 | 0.0121 |
| VASP | r2scan+rvv10 (spin) | 600 | Cr2Br6 | 26.515 | 4 | −120.01677 | 0.003 | 0.0026 |
| VASP | r2scan+rvv10 | 500 | Cr2Br6 | 26.515 | 5 | −114.64649 |  | 0.4923 |
| VASP | r2scan+rvv10 (spin) | 500 | Cr2Br6 | 26.515 | 5 | −119.98249 |  | 0.0044 |
| VASP | r2scan+rvv10 (spin) | 500 | Cr2Br6 | 26.515 | 5 | −119.95058 |  | 0.0202 |
| VASP | r2scan+rvv10 (spin) | 500 | Cr4Br12 | 26.515 | 4 | −239.95920 |  | 0.0054 |
| VASP | r2scan+rvv10 (spin) | 500 | Cr2Br6 | 26.515 | 8 | −119.98245 |  | 0.0040 |
| VASP | r2scan+rvv10 (spin) | 500 | Cr4Br12 | 26.515 | 4 | −239.89869 |  | 0.0189 |
| VASP | r2scan+rvv10 (spin) | 600 | Cr2Br6 | 26.515 | 19 | −120.01572 | 0.069 | 0.0012 |
| VASP | r2scan+rvv10 (spin) | 500 | Cr2Br6 | 31.342 | 14 | −119.78608 |  | 0.0490 |
| VASP | r2scan+rvv10 (spin) | 500 | Cr2Br6 | 31.342 | 14 | −119.75584 |  | 0.0468 |
| VASP | r2scan+rvv10 (spin) | 500 | Cr4Br12 | 31.342 | 8 | −239.57105 |  | 0.0500 |
| VASP | r2scan+rvv10 (spin) | 600 | Cr4As2Br10 | 26.257 | 28 | −235.28259 | 0.052 | 0.0059 |
